# The study of self-trapping for F2-1: KEr3Te3Br18Cl4

Its other runs
| Program | Run | Functional | Cutoff or basis | Atoms | k-mesh | Energy (eV) | Levels round the gap (eV) |
| --- | --- | --- | --- | --- | --- | --- | --- |
| VASP | supercell | pbesol | 300 eV | 116 | one point | −401.48683 | −0.117 −0.087 1.940 1.980 |
| VASP | supercell | r2scan+rvv10 | 330 eV | 116 | one point | −1911.97803 | −0.323 −0.302 2.000 2.022 |
| VASP | supercell distorted for a carrier | pbesol | 300 eV | 116 | one point | −400.65337 | 0.336 1.421 1.909 1.961 |
| VASP | supercell distorted for a carrier | pbesol | 300 eV | 116 | one point | −400.70744 | 0.283 1.361 1.913 1.962 |
| VASP | supercell distorted for a carrier | pbesol | 300 eV | 116 | one point | −400.67161 | 0.313 1.389 1.914 1.972 |
| VASP | supercell distorted for a carrier | pbesol | 300 eV | 116 | one point | −400.70385 | 0.283 1.363 1.907 1.957 |
| VASP | supercell distorted for a carrier | pbesol | 300 eV | 116 | one point | −400.45948 | 0.361 1.361 1.918 1.989 |
| VASP | supercell distorted for a carrier | pbesol | 300 eV | 116 | one point | −400.50612 | 0.444 1.480 1.867 1.943 |
| VASP | supercell distorted for a carrier | pbesol | 300 eV | 116 | one point | −401.12683 | 0.045 0.457 1.921 1.965 |
| VASP | supercell distorted for a carrier | r2scan+rvv10 | 330 eV | 116 | one point | −1911.04043 | 0.188 1.361 1.946 1.989 |
| VASP | supercell distorted for a carrier | r2scan+rvv10 | 330 eV | 116 | one point | −1911.01083 | 0.302 1.245 1.926 2.000 |
| VASP | supercell | pbesol | 300 eV | 116 | one point | −401.48587 | −0.114 −0.083 1.940 1.984 |
| VASP | supercell | pbesol | 300 eV | 116 | one point | −401.47557 | −0.106 −0.074 1.952 1.987 |
